# Phonons of S2 in DFT: ZrBClO3

Calculated with VASP (r²SCAN+rVV10) and phonopy.

## The displacements

| Run | Atom | Displacement (Å) | Energy above the undisplaced cell (meV) | Restoring force over displacement (eV/Å²) | Electronic steps |
| --- | --- | --- | --- | --- | --- |
| 1 | B 1 | 0.0000 −0.0200 0.0000 | 9.41 | 48.998 | 11 |
| 2 | B 1 | −0.0175 −0.0097 0.0001 | 7.67 | 40.512 | 11 |
| 3 | B 1 | 0.0063 0.0000 −0.0190 | 7.90 | 40.499 | 11 |
| 4 | O 17 | 0.0000 −0.0200 0.0000 | 3.78 | 20.017 | 11 |
| 5 | O 17 | −0.0175 −0.0097 0.0001 | 1.82 | 10.498 | 11 |
| 6 | O 17 | 0.0063 0.0000 −0.0190 | 7.59 | 38.226 | 11 |
| 7 | O 21 | 0.0000 −0.0200 0.0000 | 7.17 | 36.475 | 11 |
| 8 | O 21 | −0.0175 −0.0097 0.0001 | 5.31 | 27.182 | 11 |
| 9 | O 21 | 0.0063 0.0000 −0.0190 | 1.47 | 8.525 | 11 |
| 10 | O 25 | 0.0000 −0.0200 0.0000 | 3.55 | 19.792 | 11 |
| 11 | O 25 | −0.0175 −0.0097 0.0001 | 3.89 | 20.675 | 11 |
| 12 | O 25 | 0.0063 0.0000 −0.0190 | 7.47 | 38.123 | 11 |
| 13 | Cl 65 | 0.0000 −0.0200 0.0000 | −0.20 | 1.762 | 11 |
| 14 | Cl 65 | −0.0175 −0.0097 0.0001 | 2.22 | 12.433 | 11 |
| 15 | Cl 65 | 0.0063 0.0000 −0.0190 | 0.08 | 1.504 | 11 |
| 16 | Zr 81 | 0.0000 −0.0200 0.0000 | 5.11 | 26.523 | 11 |
| 17 | Zr 81 | −0.0175 −0.0097 0.0001 | 4.24 | 22.370 | 11 |
| 18 | Zr 81 | 0.0063 0.0000 −0.0190 | 4.36 | 22.207 | 11 |
| 19 | B 1 | 0.0000 0.0200 0.0000 | 9.39 | 47.053 | 11 |
| 20 | B 1 | 0.0175 0.0097 −0.0001 | 7.84 | 39.111 | 11 |
| 21 | B 1 | −0.0063 0.0000 0.0190 | 7.89 | 40.503 | 11 |
| 22 | O 17 | 0.0000 0.0200 0.0000 | 3.78 | 19.810 | 11 |
| 23 | O 17 | 0.0175 0.0097 −0.0001 | 1.93 | 10.296 | 11 |
| 24 | O 17 | −0.0063 0.0000 0.0190 | 7.65 | 40.068 | 11 |
| 25 | O 21 | 0.0000 0.0200 0.0000 | 7.42 | 38.607 | 11 |
| 26 | O 21 | 0.0175 0.0097 −0.0001 | 5.48 | 28.854 | 11 |
| 27 | O 21 | −0.0063 0.0000 0.0190 | 1.53 | 8.556 | 11 |
| 28 | O 25 | 0.0000 0.0200 0.0000 | 4.00 | 19.990 | 11 |
| 29 | O 25 | 0.0175 0.0097 −0.0001 | 3.82 | 19.901 | 11 |
| 30 | O 25 | −0.0063 0.0000 0.0190 | 7.74 | 39.997 | 11 |
| 31 | Cl 65 | 0.0000 0.0200 0.0000 | 0.49 | 1.718 | 11 |
| 32 | Cl 65 | 0.0175 0.0097 −0.0001 | 2.52 | 13.335 | 11 |
| 33 | Cl 65 | −0.0063 0.0000 0.0190 | 0.09 | 1.455 | 11 |
| 34 | Zr 81 | 0.0000 0.0200 0.0000 | 5.05 | 26.280 | 11 |
| 35 | Zr 81 | 0.0175 0.0097 −0.0001 | 4.34 | 22.466 | 11 |
| 36 | Zr 81 | −0.0063 0.0000 0.0190 | 4.13 | 22.099 | 11 |

## The run that the report quotes

```
DAV:   5    -0.115497268792E+04    0.67906E-02   -0.26867E-02  1224   0.597E-01    0.182E-01
DAV:   6    -0.115497269526E+04   -0.73357E-05   -0.39136E-03  1232   0.153E-01    0.932E-02
DAV:   7    -0.115497255223E+04    0.14303E-03   -0.41494E-04  1272   0.703E-02    0.299E-02
DAV:   8    -0.115497256514E+04   -0.12914E-04   -0.11484E-04  1224   0.272E-02    0.194E-02
DAV:   9    -0.115497255769E+04    0.74467E-05   -0.24237E-05  1064   0.183E-02    0.606E-03
DAV:  10    -0.115497256867E+04   -0.10979E-04   -0.62595E-06   656   0.738E-03    0.243E-03
DAV:  11    -0.115497257015E+04   -0.14764E-05   -0.15084E-06   600   0.720E-03
   1 F= -.11549726E+04 E0= -.11549726E+04  d E =-.218655E-22
```

```
  FREE ENERGIE OF THE ION-ELECTRON SYSTEM (eV)
  ---------------------------------------------------
  free  energy   TOTEN  =     -1154.97257015 eV

  energy  without entropy=    -1154.97257015  energy(sigma->0) =    -1154.97257015
 POSITION                                       TOTAL-FORCE (eV/Angst)
 -----------------------------------------------------------------------------------
     -4.98530    -14.78972    -11.85530         0.255688      0.973935      0.085829
     -4.98530     -9.05118    -11.85530        -0.014052     -0.026683     -0.003921
     -7.00757    -14.76972     -5.71009        -0.003321      0.001988     -0.000793
     -7.00757     -9.05118     -5.71009        -0.008378     -0.010608     -0.002469
     -5.99643     -5.24518     -8.78269        -0.015691      0.019399      0.012010
     -5.99643    -10.96372     -8.78269        -0.000183     -0.006183     -0.006191
     -8.01871     -5.24518     -2.63748        -0.005857      0.019403     -0.018204
     -8.01871    -10.96372     -2.63748        -0.004486     -0.006190      0.005573
      0.80293     -2.38591     -6.55068         0.005897      0.004710      0.001404
      0.80293     -8.10445     -6.55068         0.008514      0.008571      0.002407
     -1.21935     -2.38591     -0.40547         0.000389     -0.011175     -0.000405
     -1.21935     -8.10445     -0.40547         0.027834      0.032555      0.008509
      1.81406    -11.91045     -9.62329         0.004527     -0.009427      0.009865
      1.81406     -6.19191     -9.62329         0.010089     -0.009451      0.001915
     -0.20821    -11.91045     -3.47808         0.009846     -0.009278     -0.006020
     -0.20821     -6.19191     -3.47808         0.008994     -0.009307      0.003412
      0.90261     -3.13687     -7.70056        -0.003671     -0.000210      0.003172
      0.90261     -8.85541     -7.70056        -0.004635     -0.002847      0.001752
     -1.11966     -3.13687     -1.55535        -0.003179      0.006465      0.005987
     -1.11966     -8.85541     -1.55535        -0.002192     -0.017636      0.008329
     -5.58994    -15.97859    -12.05523        -0.165116     -0.413791     -0.056164
     -5.58994    -10.26005    -12.05523        -0.001598      0.023792     -0.002103
     -7.61221    -15.97859     -5.91002        -0.000171     -0.004301     -0.001550
     -7.61221    -10.26005     -5.91002         0.000649      0.004975     -0.001279
     -6.40255    -14.01873     -6.69328         0.002014     -0.014800      0.006458
     -6.40255     -8.30018     -6.69328         0.007115     -0.007884     -0.000369
     -8.42482    -14.01873     -0.54807        -0.073878     -0.188868      0.125289
     -8.42482     -8.30018     -0.54807         0.006667      0.005074      0.006973
      1.20904     -5.44091     -8.64009        -0.006710     -0.008035     -0.000432
      1.20904    -11.15945     -8.64009        -0.003887     -0.011428     -0.005693
     -0.81324     -5.44091     -2.49488        -0.006738     -0.006991     -0.002058
     -0.81324    -11.15945     -2.49488        -0.005700     -0.008534      0.011747
      1.40757     -1.17704     -6.35075        -0.000471     -0.000554      0.001378
      1.40757     -6.89558     -6.35075        -0.003580     -0.001379      0.000331
     -0.61471     -1.17704     -0.20554         0.010718      0.018236      0.005089
     -0.61471     -6.89558     -0.20554        -0.021520      0.001429     -0.005594
     -5.39141    -11.71471     -9.76589         0.000464      0.018661      0.009466
     -5.39141     -5.99617     -9.76589         0.010701      0.016306     -0.022886
     -7.41369    -11.71471     -3.62068         0.006520      0.015463     -0.004492
     -7.41369     -5.99617     -3.62068         0.003800      0.008538      0.008227
      2.41871     -1.68223     -9.42335         0.001120      0.005456     -0.000268
      2.41871     -7.40078     -9.42335        -0.009694     -0.000378      0.000372
      0.39643     -1.68223     -3.27814         0.000183      0.005350      0.003693
      0.39643     -7.40078     -3.27814        -0.007988     -0.000408     -0.003176
     -6.09612    -11.71468     -7.63281         0.002147      0.005023      0.001790
     -6.09612     -5.99614     -7.63281         0.007680     -0.001787     -0.010107
     -8.11840    -11.71468     -1.48760         0.006116      0.008285     -0.013376
     -8.11840     -5.99614     -1.48760        -0.005051      0.005832      0.018721
      2.22018     -3.13690    -11.71270        -0.003612      0.017351     -0.002852
      2.22018     -8.85544    -11.71270        -0.001548     -0.006790     -0.003887
      0.19790     -3.13690     -5.56749        -0.005621      0.010732     -0.000871
      0.19790     -8.85544     -5.56749        -0.007074      0.008073     -0.000538
     -5.08498    -14.01876    -10.70542         0.014123     -0.178245     -0.151268
     -5.08498     -8.30022    -10.70542         0.008119      0.016002     -0.007908
     -7.10726    -14.01876     -4.56021         0.004023     -0.003793     -0.009349
     -7.10726     -8.30022     -4.56021         0.004082      0.003089     -0.000857
     -6.60108    -15.47339     -8.98263        -0.002971     -0.018997     -0.003279
     -6.60108     -9.75485     -8.98263        -0.000390      0.009299     -0.001498
     -8.62335    -15.47339     -2.83741        -0.002935     -0.019000     -0.001665
     -8.62335     -9.75485     -2.83741        -0.000108      0.009372     -0.001697
      1.91375     -5.44095    -10.77317        -0.006757      0.003267      0.003627
      1.91375    -11.15949    -10.77317         0.002671      0.002127     -0.007007
     -0.10853     -5.44095     -4.62795        -0.005229      0.002494      0.002208
     -0.10853    -11.15949     -4.62795        -0.006346     -0.001229      0.008154
     -1.64711     -5.63885     -7.35506         0.003710     -0.018112      0.000592
     -1.64711    -11.35739     -7.35506         0.006032     -0.017105      0.001529
     -3.66939     -5.63885     -1.20984         0.002659     -0.018019      0.000540
     -3.66939    -11.35739     -1.20984         0.018904     -0.013337      0.005604
     -2.53526    -11.51678    -11.05092         0.004772      0.024004      0.001947
     -2.53526     -5.79824    -11.05092        -0.015552      0.021128     -0.004646
     -4.55754    -11.51678     -4.90571        -0.002826      0.018568     -0.000343
     -4.55754     -5.79824     -4.90571        -0.005357      0.017048     -0.001257
     -3.54640    -14.21666     -7.97832         0.000538     -0.019654      0.005498
     -3.54640     -8.49812     -7.97832        -0.005858     -0.015992     -0.001862
     -5.56867    -14.21666     -1.83311         0.004058     -0.019538     -0.002514
     -5.56867     -8.49812     -1.83311        -0.005585     -0.016318     -0.000423
     -0.63597     -2.93896    -10.42766         0.005428      0.016957      0.000806
     -0.63597     -8.65751    -10.42766         0.004309      0.017729      0.000062
     -2.65825     -2.93896     -4.28245         0.005577      0.017434      0.001312
     -2.65825     -8.65751     -4.28245         0.004707      0.016871      0.001438
      1.51123     -3.56539     -9.72356        -0.005098     -0.004757      0.006332
      1.51123     -9.28393     -9.72356        -0.001581      0.010688      0.013999
     -0.51105     -3.56539     -3.57835        -0.004415     -0.005184      0.002506
     -0.51105     -9.28393     -3.57835         0.002408      0.011159     -0.001724
     -5.69360    -13.59024     -8.68242         0.022943     -0.000567     -0.047425
     -5.69360     -7.87170     -8.68242        -0.000700     -0.012672      0.004878
     -7.71588    -13.59024     -2.53720        -0.007633     -0.000543      0.040557
     -7.71588     -7.87170     -2.53720         0.004777     -0.012331     -0.015484
      0.50009     -5.01243     -6.65096        -0.001049     -0.001873      0.005765
      0.50009    -10.73097     -6.65096        -0.004282      0.000518      0.004522
     -1.52219     -5.01243     -0.50575         0.004754     -0.013722      0.007279
     -1.52219    -10.73097     -0.50575        -0.082455     -0.010064     -0.021321
     -4.68246    -12.14320    -11.75502        -0.004441     -0.133937     -0.006988
     -4.68246     -6.42466    -11.75502         0.033918     -0.112474      0.005593
     -6.70474    -12.14320     -5.60981         0.003767     -0.003424     -0.005087
     -6.70474     -6.42466     -5.60981         0.003218      0.002454     -0.005146
 -----------------------------------------------------------------------------------
    total drift:                               -0.000062      0.000113      0.000117
```

## Frequencies at the wave vectors that the supercell holds, in THz

(0.000, 0.500, 0.000): 1.42 1.42 1.54 1.54 2.70 2.70 2.86 2.86 3.09 3.09 3.67 3.67 3.74 3.74 5.35 5.35 5.80 5.80 6.28 6.28 6.59 6.59 6.77 6.77 7.00 7.00 7.38 7.38 8.39 8.39 9.61 9.61 10.34 10.34 10.69 10.69 11.36 11.36 11.96 11.96 12.27 12.27 12.47 12.47 13.25 13.25 13.57 13.57 17.39 17.39 17.67 17.67 20.44 20.44 21.02 21.02 21.25 21.25 22.20 22.20 29.67 29.67 30.14 30.14 35.73 35.73 36.72 36.72 38.39 38.39 39.03 39.03

(0.500, 0.000, 0.500): 1.68 1.68 2.31 2.31 2.32 2.32 2.72 2.72 2.76 2.76 3.17 3.17 4.00 4.00 5.59 5.59 5.93 5.93 6.05 6.05 6.47 6.47 6.82 6.82 6.93 6.93 8.02 8.02 8.08 8.08 8.72 8.72 10.49 10.49 11.13 11.13 11.25 11.25 11.78 11.78 12.30 12.30 12.87 12.87 13.37 13.37 14.03 14.03 17.13 17.13 17.40 17.40 19.91 19.91 20.40 20.40 21.57 21.57 22.43 22.43 30.20 30.20 30.22 30.22 34.36 34.36 35.50 35.50 37.99 37.99 41.85 41.85

(0.500, 0.500, 0.500): 1.96 1.96 2.04 2.04 2.51 2.51 2.65 2.65 3.09 3.09 3.75 3.75 4.91 4.91 5.30 5.30 5.89 5.89 5.97 5.97 6.72 6.72 6.74 6.74 7.15 7.15 7.73 7.73 9.04 9.04 9.06 9.06 10.14 10.14 10.79 10.79 11.26 11.26 11.93 11.93 12.01 12.01 12.75 12.75 13.74 13.74 14.39 14.39 17.43 17.43 17.58 17.58 20.00 20.00 20.42 20.42 21.32 21.32 22.28 22.28 30.01 30.01 30.13 30.13 35.31 35.31 35.48 35.48 38.38 38.38 40.94 40.94

Further known sources of error: the phonons' missing dipole–dipole term.
